# Elastic constants: CaNi5Sn3, polymorph S1 (part 1 of 2)

CaNi5Sn3 is treated as an alloy, with no charges.

## Elastic constants of CaNi5Sn3, polymorph S1

The elastic tensor says how hard the crystal is to deform in each way, and so whether it is mechanically stable, how stiff a polycrystal or a film of it would be, and how fast sound travels in it. It is found here by straining the cell a little, relaxing the atoms and reading the stress.

### The set-up

The calculations are in VASP, with the projector augmented-wave method, plane waves up to 600 eV and r²SCAN+rVV10. The cell has 18 atoms, and its k-mesh is 10×6×6, centred on Γ. Since it is treated as a metal, as this cell has no gap at rest in this functional without spin polarisation, the levels are filled by linear tetrahedra, without Blöchl's correction and ignoring SIGMA, and the strains are twice the usual ones. Both lessen the swing of the shear constants with the mesh. There is no spin polarisation or spin–orbit coupling. Every distorted cell keeps that mesh and the same Fourier grids, of which the finer is 90×180×180, so that the errors of the grids cancel between cells. VASP calculates one fixed geometry at a time, which is called a point, and a quasi-Newton optimiser outside it moves the atoms between points, with a first guess at the curvatures that it corrects as it goes. The first point of a run starts from rough orbitals in PBE.

These settings move the minimum a little, so the cell was relaxed again, from where an earlier relaxation had ended, and then the atoms alone. The points' volumes were 292.06, 292.28, 292.28, 292.28, 292.28 and 292.28 Å³. A soft crystal's stress depends strongly on where its atoms sit, so the limit on forces is 3 meV/Å, or 6 after eight points. VASP's input for the last of these points was:

```
ENCUT = 600
PREC = Normal
LASPH = True
GGA_COMPAT = False
LMAXMIX = 6
LREAL = False
ISIF = 2
ALGO = Normal
EDIFF = 9e-07
NELM = 100
NELMIN = 5
NBANDS = 159
ISMEAR = -4
SIGMA = 0.03
NGXF = 90
NGYF = 180
NGZF = 180
NGX = 30
NGY = 60
NGZ = 60
AMIX = 0.4
AMIX_MAG = 0.6
BMIX_MAG = 0.3
AMIN = 0.1
METAGGA = R2SCAN
LUSE_VDW = True
IVDW_NL = 2
BPARAM = 11.95
CPARAM = 0.0093
```

At the first point the electrons settled in these cycles, whose columns are the step, the energy in eV, its change, the change of the band energy, the number of evaluations, and the residuals of the orbitals and of the density:

```
DAV:   1    -0.302230081551E+03   -0.30223E+03   -0.18683E+01 26224   0.971E+01    0.175E+01
DAV:   2    -0.310030904295E+03   -0.78008E+01   -0.70798E+01 22304   0.298E+02    0.316E+01
DAV:   3    -0.297887228101E+03    0.12144E+02   -0.26122E+01 20056   0.190E+02    0.748E+00
DAV:   4    -0.298142162509E+03   -0.25493E+00   -0.72253E+00 24696   0.814E+01    0.331E+00
DAV:   5    -0.298175016853E+03   -0.32854E-01   -0.17829E+00 24480   0.325E+01    0.116E+00
DAV:   6    -0.298204486517E+03   -0.29470E-01   -0.42374E-01 25632   0.140E+01    0.113E+00
DAV:   7    -0.298212347608E+03   -0.78611E-02   -0.11342E-01 24912   0.671E+00    0.921E-01
DAV:   8    -0.298217826955E+03   -0.54793E-02   -0.37454E-02 25784   0.602E+00    0.801E-01
DAV:   9    -0.298214432459E+03    0.33945E-02   -0.24840E-02 25760   0.425E+00    0.226E-01
DAV:  10    -0.298215285859E+03   -0.85340E-03   -0.12051E-02 26536   0.267E+00    0.318E-01
DAV:  11    -0.298215062055E+03    0.22380E-03   -0.23607E-03 24024   0.123E+00    0.194E-01
DAV:  12    -0.298215004891E+03    0.57164E-04   -0.88378E-04 26744   0.417E-01    0.152E-01
DAV:  13    -0.298214894613E+03    0.11028E-03   -0.29044E-04 25968   0.552E-01    0.717E-02
DAV:  14    -0.298214841461E+03    0.53153E-04   -0.20004E-04 24368   0.350E-01    0.212E-02
DAV:  15    -0.298214841087E+03    0.37327E-06   -0.75757E-05 23104   0.153E-01    0.131E-02
DAV:  16    -0.298214842640E+03   -0.15530E-05   -0.26700E-05 20152   0.559E-02    0.121E-02
DAV:  17    -0.298214836394E+03    0.62461E-05   -0.25775E-06 11000   0.313E-02    0.857E-03
DAV:  18    -0.298214841557E+03   -0.51634E-05   -0.66518E-06 15608   0.480E-02    0.578E-03
DAV:  19    -0.298214838971E+03    0.25868E-05   -0.14868E-06  9720   0.321E-02    0.544E-03
DAV:  20    -0.298214839591E+03   -0.62011E-06   -0.97891E-07  9328   0.175E-02
```

For each point the next listing has VASP's last cycle, its energy in eV and its stress, and then the largest force. The stress is in kbar, in the order xx, yy, zz, xy, yz, zx, and is positive in compression. Below, stresses are multiplied by −0.1, to be in GPa and positive in tension, and are put in the order xx, yy, zz, yz, xz, xy.

```
point 1
DAV:  20    -0.298214839591E+03   -0.62011E-06   -0.97891E-07  9328   0.175E-02
   1 F= -.29821484E+03 E0= -.29821484E+03  d E =0.000000E+00
  in kB     -17.48890   -17.48890   -19.06233     0.00000    -0.00000    -0.00000
  largest force 77.4 meV/Å
point 2
DAV:  15    -0.298218151366E+03    0.61977E-07   -0.79135E-07  8808   0.264E-02
   1 F= -.29821815E+03 E0= -.29821815E+03  d E =0.000000E+00
  in kB     -18.91033   -18.91033   -18.51775     0.00000     0.00000     0.00000
  largest force 9.1 meV/Å
point 3
DAV:   7    -0.298218154243E+03    0.30047E-06   -0.31028E-07  8272   0.172E-02
   1 F= -.29821815E+03 E0= -.29821815E+03  d E =0.000000E+00
  in kB     -19.04530   -19.04530   -18.62130     0.00000    -0.00000    -0.00000
  largest force 8.4 meV/Å
point 4
DAV:  13    -0.298218217602E+03    0.28405E-06   -0.63931E-07  7752   0.302E-02
   1 F= -.29821822E+03 E0= -.29821822E+03  d E =0.000000E+00
  in kB     -18.84104   -18.84104   -18.20696     0.00000     0.00000    -0.00000
  largest force 2.9 meV/Å
point 5
DAV:   6    -0.298218219826E+03    0.82123E-06   -0.31074E-07  7728   0.237E-02
   1 F= -.29821822E+03 E0= -.29821822E+03  d E =0.000000E+00
  in kB     -19.01081   -19.01081   -18.37560     0.00000    -0.00000     0.00000
  largest force 2.1 meV/Å
point 6
DAV:   9    -0.298218218185E+03    0.59739E-06   -0.13128E-07  7728   0.822E-03
   1 F= -.29821822E+03 E0= -.29821822E+03  d E =0.000000E+00
  in kB     -18.92243   -18.92243   -18.29423     0.00000    -0.00000     0.00000
  largest force 4.0 meV/Å
```

The last point's cell, and its atoms' positions in Å and forces in eV/Å, follow. The atoms are in the order 2 Ca, 10 Ni and 6 Sn.

```
  volume of cell :      292.28
      direct lattice vectors                 reciprocal lattice vectors
     0.000000000  0.000000000  4.191363550     0.000000000 -0.000000000  0.238585842
     8.973371693  0.000000029  0.000000000     0.111440831  0.064340394 -0.000000000
    -4.486685872  7.771167830  0.000000000    -0.000000000  0.128680788  0.000000000

 POSITION                                       TOTAL-FORCE (eV/Angst)
 -----------------------------------------------------------------------------------
      4.48669      2.59039      0.00000        -0.000000     -0.000000      0.000000
     -0.00000      5.18078      0.00000        -0.000000     -0.000000      0.000000
      0.03201      2.61815      2.09568        -0.003665      0.001579     -0.000000
      2.20330      6.48982      2.09568         0.000465     -0.003964     -0.000000
     -2.23531      6.43437      2.09568         0.003200      0.002384      0.000000
      4.51870      5.15302      2.09568        -0.003665     -0.001579      0.000000
      2.25137      1.33680      2.09568         0.003200     -0.002384     -0.000000
      6.68998      1.28135      2.09568         0.000465      0.003964      0.000000
      6.03768      0.00000      0.00000        -0.003826     -0.000000      0.000000
      1.46785      2.54238      0.00000         0.001913      0.003314      0.000000
     -3.01884      5.22879      0.00000         0.001913     -0.003314     -0.000000
      0.00000      0.00000      2.09568        -0.000000     -0.000000     -0.000000
      3.55538      6.15809      0.00000         0.000082      0.000142      0.000000
      1.86262      0.00000      0.00000        -0.000163     -0.000000     -0.000000
     -0.93131      1.61307      0.00000         0.000082     -0.000142     -0.000000
      4.48818      0.00000      2.09568         0.000534      0.000000      0.000000
     -2.24409      3.88688      2.09568        -0.000267      0.000463      0.000000
      2.24259      3.88429      2.09568        -0.000267     -0.000463      0.000000
 -----------------------------------------------------------------------------------
    total drift:                                0.000000      0.000000      0.000000
```

This is the unstrained structure of polymorph S1. Reduced by its symmetry, with the conventional cell in Å and degrees and one atom of each site, it is:

```
P-62m; a 8.973, b 8.973, c 4.191, α 90.0, β 90.0, γ 120.0
Ca 2c 0.333 0.667 0.000
Ni 6k 0.835 0.172 0.500
Ni 3f 0.673 0.673 0.000
Ni 1b 0.000 0.000 0.500
Sn 3f 0.000 0.792 0.000
Sn 3g 0.500 0.500 0.500
Ca has 20 neighbours at 3.02–4.19 Å; Ni has 10 to 12 neighbours at 2.52–3.31 Å; Sn has 8 or 10 neighbours at 2.52–3.33 Å.
```

Tensors and directions refer to the frame that has z along c and y in the plane of a and b. In it the conventional cell's vectors, in Å, are:

```
a = 4.4867 -7.7712 0.0000
b = 4.4867 7.7712 0.0000
c = 0.0000 0.0000 4.1914
```

### The strained cells

Hooke's law in Voigt's notation is σ = C ε, where the indices 1 to 6 stand for xx, yy, zz, yz, xz and xy, and a shear is the engineering strain, twice the tensor's entry. The symmetry of this cell leaves 5 independent constants. Each strain gives six stresses, and 2 strains fix them all. Each is taken with both signs, and half the difference of the two stresses is used, which cancels the stress at rest and the term of second order. In each run the first point has the atoms carried along by the strain, and the later ones relax them at a fixed cell. The last geometry is calculated again, from its own orbitals, since the stress settles later than the energy. The forces' change between such repeats is their noise, and can take them a little over the limit.

Strain 1 is ε₁ = 2%, ε₄ = 3%.

```
point 1
DAV:  43    -0.298098120546E+03    0.25111E-06   -0.31745E-06 31320   0.365E-02
   1 F= -.29809812E+03 E0= -.29809812E+03  d E =0.000000E+00
  in kB     -55.55834   -31.57443   -30.14151    -0.00000   -16.55000     0.00000
  largest force 189.9 meV/Å
point 2
DAV:  18    -0.298112400352E+03   -0.12135E-06   -0.73085E-06 38544   0.107E-01
   1 F= -.29811240E+03 E0= -.29811240E+03  d E =0.000000E+00
  in kB     -54.16352   -35.09035   -32.86522    -0.00000   -13.75566     0.00000
  largest force 8.0 meV/Å
point 3
DAV:  12    -0.298112486888E+03   -0.80415E-06   -0.23658E-06 24696   0.591E-02
   1 F= -.29811249E+03 E0= -.29811249E+03  d E =0.000000E+00
  in kB     -53.09936   -33.93914   -31.88609    -0.00000   -13.74500     0.00000
  largest force 10.1 meV/Å
point 4
DAV:  11    -0.298112463224E+03   -0.33381E-06   -0.61150E-06 29888   0.496E-02
   1 F= -.29811246E+03 E0= -.29811246E+03  d E =0.000000E+00
  in kB     -53.18427   -34.01046   -31.97562    -0.00000   -13.77406     0.00000
  largest force 13.0 meV/Å
point 5
DAV:  14    -0.298112497143E+03    0.28776E-07   -0.57712E-07 20256   0.266E-02
   1 F= -.29811250E+03 E0= -.29811250E+03  d E =0.000000E+00
  in kB     -53.23349   -33.95117   -31.94440    -0.00000   -13.81114     0.00000
  largest force 6.4 meV/Å
point 6
DAV:  14    -0.298112482314E+03   -0.40067E-06   -0.14706E-06 20656   0.573E-02
   1 F= -.29811248E+03 E0= -.29811248E+03  d E =0.000000E+00
  in kB     -53.31960   -33.79137   -31.76232    -0.00000   -13.96994     0.00000
  largest force 21.0 meV/Å
point 7
DAV:  14    -0.298112511412E+03   -0.42165E-06   -0.93053E-07 20264   0.453E-02
   1 F= -.29811251E+03 E0= -.29811251E+03  d E =0.000000E+00
  in kB     -53.23094   -33.87026   -31.79651    -0.00000   -13.87209     0.00000
  largest force 12.9 meV/Å
point 8
DAV:  14    -0.298112523842E+03   -0.22192E-08   -0.67745E-07 20288   0.270E-02
   1 F= -.29811252E+03 E0= -.29811252E+03  d E =0.000000E+00
  in kB     -53.26089   -33.95471   -31.86003    -0.00000   -13.90489     0.00000
  largest force 3.7 meV/Å
point 9
DAV:  15    -0.298112514608E+03   -0.68690E-06   -0.51233E-07 20192   0.221E-02
   1 F= -.29811251E+03 E0= -.29811251E+03  d E =0.000000E+00
  in kB     -53.32024   -33.98522   -31.91107    -0.00000   -13.91432     0.00000
  largest force 5.7 meV/Å
point 10
DAV:  15    -0.298112517177E+03   -0.85223E-06   -0.11581E-07 20144   0.768E-03
   1 F= -.29811252E+03 E0= -.29811252E+03  d E =0.000000E+00
  in kB     -53.32814   -33.99420   -31.91399    -0.00000   -13.91388     0.00000
  largest force 5.6 meV/Å
```

The last point's cell, positions and forces are:

```
  volume of cell :      298.06
      direct lattice vectors                 reciprocal lattice vectors
     0.000000000  0.062870500  4.191363500     0.000000000 -0.003579593  0.238639538
     9.152839100  0.000000029 -0.000000000     0.109255717  0.064354874 -0.000965324
    -4.576419575  7.771167785  0.116567500    -0.000000000  0.128709748 -0.001930648

 POSITION                                       TOTAL-FORCE (eV/Angst)
 -----------------------------------------------------------------------------------
      4.56198      2.65663      4.22852         0.002321      0.001034      0.000631
     -0.01444      5.17740      0.07941         0.002321     -0.001034     -0.000631
      0.03348      2.65522      2.11508         0.000947      0.002952     -0.003950
      2.25957      6.52624      2.19558         0.000123      0.000514      0.000812
     -2.26450      6.46937      2.21129        -0.000498      0.001842      0.000530
      4.60990      5.17882      2.19285         0.000947     -0.002952      0.003950
      2.31192      1.36467      2.09664        -0.000498     -0.001842     -0.000530
      6.83599      1.30779      2.11235         0.000123     -0.000514     -0.000812
      6.16546      0.00000     -0.00000        -0.000604     -0.000000      0.000000
      1.47624      2.60077      4.22577        -0.000093     -0.004152     -0.003827
      6.05266      5.23327      0.08216        -0.000093      0.004152      0.003827
      0.01438      0.03144      2.09568        -0.003095     -0.000000      0.000000
      3.63095      6.16260      0.09337         0.000178     -0.000604     -0.003239
      1.88591      0.00000     -0.00000        -0.002001     -0.000000      0.000000
     -0.94547      1.67143      4.21456         0.000178      0.000604      0.003239
      4.59540      0.03144      2.09568         0.000361      0.000000     -0.000000
      6.85383      3.91912      2.16503        -0.000309     -0.000844     -0.000944
      2.27741      3.91492      2.14290        -0.000309      0.000844      0.000944
 -----------------------------------------------------------------------------------
    total drift:                               -0.002286      0.000265     -0.000005
```

Strain 1 reversed is ε₁ = −2%, ε₄ = −3%.

```
point 1
DAV:  26    -0.298088386198E+03    0.15883E-07   -0.22996E-06 29608   0.400E-02
   1 F= -.29808839E+03 E0= -.29808839E+03  d E =0.000000E+00
  in kB      26.55191    -1.20481     0.47811     0.00000    17.98205    -0.00000
  largest force 212.6 meV/Å
point 2
DAV:  18    -0.298102488336E+03   -0.62799E-06   -0.48780E-06 37480   0.523E-02
   1 F= -.29810249E+03 E0= -.29810249E+03  d E =0.000000E+00
  in kB      22.26215    -0.51954    -0.84285     0.00000    15.34285    -0.00000
  largest force 18.7 meV/Å
point 3
DAV:  15    -0.298102576903E+03    0.82451E-06   -0.20509E-06 22056   0.795E-02
   1 F= -.29810258E+03 E0= -.29810258E+03  d E =0.000000E+00
  in kB      23.18757    -0.02648    -0.09314     0.00000    15.45030    -0.00000
  largest force 16.3 meV/Å
point 4
DAV:  14    -0.298102614476E+03    0.38845E-06   -0.12217E-06 20352   0.584E-02
   1 F= -.29810261E+03 E0= -.29810261E+03  d E =0.000000E+00
  in kB      22.70232    -0.37293    -0.58482     0.00000    15.38738    -0.00000
  largest force 8.1 meV/Å
point 5
DAV:  14    -0.298102612712E+03   -0.10708E-06   -0.58168E-07 20240   0.241E-02
   1 F= -.29810261E+03 E0= -.29810261E+03  d E =0.000000E+00
  in kB      22.55055    -0.44615    -0.68468     0.00000    15.39225    -0.00000
  largest force 5.5 meV/Å
point 6
DAV:  14    -0.298102580089E+03   -0.33586E-06   -0.90963E-07 20240   0.229E-02
   1 F= -.29810258E+03 E0= -.29810258E+03  d E =0.000000E+00
  in kB      22.46880    -0.55472    -0.75374     0.00000    15.41660    -0.00000
  largest force 3.9 meV/Å
point 7
DAV:  16    -0.298102565894E+03   -0.57340E-06   -0.50411E-07 20240   0.167E-02
   1 F= -.29810257E+03 E0= -.29810257E+03  d E =0.000000E+00
  in kB      22.49650    -0.55795    -0.76042     0.00000    15.42096    -0.00000
  largest force 7.2 meV/Å
point 8
DAV:  14    -0.298102580214E+03   -0.37140E-06   -0.60002E-07 20232   0.274E-02
   1 F= -.29810258E+03 E0= -.29810258E+03  d E =0.000000E+00
  in kB      22.53195    -0.60285    -0.78771     0.00000    15.42406    -0.00000
  largest force 5.3 meV/Å
point 9
DAV:  14    -0.298102586570E+03   -0.14310E-06   -0.81701E-07 20240   0.274E-02
   1 F= -.29810259E+03 E0= -.29810259E+03  d E =0.000000E+00
  in kB      22.67414    -0.54901    -0.66128     0.00000    15.41527    -0.00000
  largest force 6.1 meV/Å
point 10
DAV:  21    -0.298102583645E+03   -0.61397E-06   -0.44838E-07 24090   0.227E-02
   1 F= -.29810258E+03 E0= -.29810258E+03  d E =0.000000E+00
  in kB      22.41094    -0.61354    -0.80152     0.00000    15.41649    -0.00000
  largest force 6.3 meV/Å
point 11
DAV:  15    -0.298102610856E+03   -0.63637E-06   -0.63755E-07 23160   0.223E-02
   1 F= -.29810261E+03 E0= -.29810261E+03  d E =0.000000E+00
  in kB      22.50255    -0.57439    -0.76134     0.00000    15.40645    -0.00000
  largest force 7.8 meV/Å
point 12
DAV:  17    -0.298101814873E+03   -0.70574E-06   -0.82831E-06 45555   0.321E-02
   1 F= -.29810181E+03 E0= -.29810181E+03  d E =0.000000E+00
  in kB      22.80176    -0.66357    -0.77879     0.00000    15.25435    -0.00000
  largest force 56.3 meV/Å
point 13
DAV:  18    -0.298102606251E+03    0.22805E-06   -0.53531E-07 23100   0.196E-02
   1 F= -.29810261E+03 E0= -.29810261E+03  d E =0.000000E+00
  in kB      22.52554    -0.60761    -0.79136     0.00000    15.38362    -0.00000
  largest force 11.4 meV/Å
point 14
DAV:  14    -0.298102619903E+03    0.86304E-06   -0.35169E-07 23010   0.186E-02
   1 F= -.29810262E+03 E0= -.29810262E+03  d E =0.000000E+00
  in kB      22.56174    -0.54246    -0.72318     0.00000    15.39653    -0.00000
  largest force 3.2 meV/Å
point 15
DAV:  15    -0.298102615906E+03   -0.21959E-07   -0.64574E-08 22920   0.629E-03
   1 F= -.29810262E+03 E0= -.29810262E+03  d E =0.000000E+00
  in kB      22.55367    -0.55008    -0.72289     0.00000    15.40000    -0.00000
  largest force 4.8 meV/Å
```

The last point's cell, positions and forces are:

```
  volume of cell :      286.37
      direct lattice vectors                 reciprocal lattice vectors
    -0.000000000 -0.062870500  4.191363500    -0.000000000  0.003579593  0.238639538
     8.793904300  0.000000028  0.000000000     0.113715133  0.064354874  0.000965324
    -4.396952175  7.771167786 -0.116567500    -0.000000000  0.128709748  0.001930648

 POSITION                                       TOTAL-FORCE (eV/Angst)
 -----------------------------------------------------------------------------------
      4.40874      2.52652      4.15088        -0.000434     -0.001074      0.000127
      0.01179      5.18178     -0.07608        -0.000434      0.001074     -0.000127
      0.02866      2.57964      2.08001         0.000391     -0.001567     -0.000641
      2.14668      6.44918      1.99533        -0.001123      0.000203      0.001986
     -2.19736      6.39848      1.98121        -0.000048     -0.000305     -0.000301
      4.42561      5.12865      1.99478         0.000391      0.001567      0.000641
      2.19959      1.30982      2.09358        -0.000048      0.000305      0.000301
      6.54364      1.25911      2.07946        -0.001123     -0.000203     -0.001986
      5.90768      0.00000      0.00000        -0.004754     -0.000000     -0.000000
      1.45454      2.54746     -0.03139         0.002248     -0.000837     -0.001799
     -2.94242      5.16084      4.10618         0.002248      0.000837      0.001799
      8.78574     -0.03144      2.09568         0.003827      0.000000      0.000000
      3.47902      6.09221      4.09649         0.000112     -0.000449     -0.001641
      1.84067      0.00000      0.00000        -0.002174     -0.000000     -0.000000
      7.87598      1.61609     -0.02170         0.000112      0.000449      0.001641
      4.38526     -0.03144      2.09568         0.000097      0.000000      0.000000
     -2.19212      3.85619      2.02405         0.000356      0.000665     -0.000700
      2.20483      3.85211      2.05074         0.000356     -0.000665      0.000700
 -----------------------------------------------------------------------------------
    total drift:                                0.002067     -0.000019     -0.000001
```

Strain 2 is ε₃ = 2%.

```
point 1
DAV:  34    -0.298134360787E+03    0.51456E-06   -0.72095E-06 14088   0.852E-02
   1 F= -.29813436E+03 E0= -.29813436E+03  d E =0.000000E+00
  in kB     -34.28435   -34.28435   -63.77639    -0.00000     0.00000     0.00000
  largest force 144.8 meV/Å
point 2
DAV:  20    -0.298147772156E+03   -0.26882E-06   -0.63527E-07  8728   0.208E-02
   1 F= -.29814777E+03 E0= -.29814777E+03  d E =0.000000E+00
  in kB     -33.14010   -33.14010   -55.74960    -0.00000    -0.00000    -0.00000
  largest force 23.2 meV/Å
point 3
DAV:  14    -0.298148016067E+03   -0.14163E-06   -0.80155E-07  7824   0.235E-02
   1 F= -.29814802E+03 E0= -.29814802E+03  d E =0.000000E+00
  in kB     -33.43781   -33.43781   -56.82772    -0.00000     0.00000     0.00000
  largest force 8.1 meV/Å
point 4
DAV:  10    -0.298148007606E+03   -0.77117E-06   -0.11064E-06  7896   0.243E-02
   1 F= -.29814801E+03 E0= -.29814801E+03  d E =0.000000E+00
  in kB     -33.13732   -33.13732   -56.43540    -0.00000    -0.00000    -0.00000
  largest force 6.2 meV/Å
point 5
DAV:  14    -0.298148013248E+03    0.15679E-06   -0.42427E-07  7728   0.135E-02
   1 F= -.29814801E+03 E0= -.29814801E+03  d E =0.000000E+00
  in kB     -33.04371   -33.04371   -56.39929    -0.00000     0.00000     0.00000
  largest force 8.7 meV/Å
point 6
DAV:  18    -0.298146456825E+03    0.59278E-06   -0.72972E-07  8200   0.155E-02
   1 F= -.29814646E+03 E0= -.29814646E+03  d E =0.000000E+00
  in kB     -33.35459   -33.35459   -58.53004    -0.00000     0.00000     0.00000
  largest force 60.0 meV/Å
point 7
DAV:  18    -0.298147994349E+03   -0.22083E-06   -0.11603E-06  8304   0.204E-02
   1 F= -.29814799E+03 E0= -.29814799E+03  d E =0.000000E+00
  in kB     -32.66020   -32.66020   -56.25412    -0.00000     0.00000    -0.00000
  largest force 5.6 meV/Å
point 8
DAV:  14    -0.298147669458E+03    0.78795E-06   -0.75418E-07  8304   0.210E-02
   1 F= -.29814767E+03 E0= -.29814767E+03  d E =0.000000E+00
  in kB     -33.37372   -33.37372   -57.46061    -0.00000     0.00000    -0.00000
  largest force 20.3 meV/Å
point 9
DAV:  14    -0.298147966848E+03    0.45425E-06   -0.17129E-06  8528   0.788E-02
   1 F= -.29814797E+03 E0= -.29814797E+03  d E =0.000000E+00
  in kB     -33.07675   -33.07675   -56.80898    -0.00000     0.00000     0.00000
  largest force 5.0 meV/Å
point 10
DAV:  15    -0.298147252472E+03    0.66169E-06   -0.90490E-07  8376   0.188E-02
   1 F= -.29814725E+03 E0= -.29814725E+03  d E =0.000000E+00
  in kB     -33.62181   -33.62181   -57.84650    -0.00000    -0.00000    -0.00000
  largest force 33.0 meV/Å
point 11
DAV:  14    -0.298147915986E+03   -0.23578E-06   -0.74392E-07  8400   0.446E-02
   1 F= -.29814792E+03 E0= -.29814792E+03  d E =0.000000E+00
  in kB     -33.11237   -33.11237   -56.89625    -0.00000    -0.00000     0.00000
  largest force 13.1 meV/Å
point 12
DAV:  14    -0.298147954441E+03   -0.84284E-06   -0.30837E-07  7728   0.162E-02
   1 F= -.29814795E+03 E0= -.29814795E+03  d E =0.000000E+00
  in kB     -33.31468   -33.31468   -57.00524    -0.00000     0.00000    -0.00000
  largest force 11.7 meV/Å
point 13
DAV:  14    -0.298147960574E+03    0.20154E-06   -0.54394E-07  7576   0.191E-02
   1 F= -.29814796E+03 E0= -.29814796E+03  d E =0.000000E+00
  in kB     -33.20216   -33.20216   -56.86303    -0.00000    -0.00000     0.00000
  largest force 13.5 meV/Å
point 14
DAV:  14    -0.298147961128E+03    0.34728E-07   -0.23842E-07  7512   0.120E-02
   1 F= -.29814796E+03 E0= -.29814796E+03  d E =0.000000E+00
  in kB     -33.27449   -33.27449   -56.93199    -0.00000    -0.00000    -0.00000
  largest force 10.2 meV/Å
point 15
DAV:  14    -0.298147958724E+03    0.24949E-06   -0.23289E-07  7464   0.989E-03
   1 F= -.29814796E+03 E0= -.29814796E+03  d E =0.000000E+00
  in kB     -33.30052   -33.30052   -56.93088    -0.00000     0.00000     0.00000
  largest force 7.3 meV/Å
point 16
DAV:  14    -0.298147964867E+03   -0.53500E-07   -0.36274E-07  7392   0.156E-02
   1 F= -.29814796E+03 E0= -.29814796E+03  d E =0.000000E+00
  in kB     -33.18860   -33.18860   -56.78468    -0.00000     0.00000     0.00000
  largest force 7.4 meV/Å
point 17
DAV:  14    -0.298147960707E+03   -0.28351E-06   -0.26417E-07  7480   0.124E-02
   1 F= -.29814796E+03 E0= -.29814796E+03  d E =0.000000E+00
  in kB     -33.29097   -33.29097   -56.76441    -0.00000    -0.00000    -0.00000
  largest force 5.5 meV/Å
point 18
DAV:  14    -0.298147958964E+03    0.17540E-06   -0.64491E-08  7320   0.558E-03
   1 F= -.29814796E+03 E0= -.29814796E+03  d E =0.000000E+00
  in kB     -33.34546   -33.34546   -56.80461    -0.00000     0.00000    -0.00000
  largest force 9.9 meV/Å
```
